# A search for the first reaction for S227: MoXeO3

Its self-consistent runs, the preliminary ones and those for corrections included. Energies and band edges depend on the cutoff and k-points, and different programs and functionals share no zero
| Program | Functional | Cutoff (eV) | Cell | Å³/atom | k-points | Energy (eV) | Pressure (GPa) | Largest force (eV/Å) |
| --- | --- | --- | --- | --- | --- | --- | --- | --- |
| VASP | r2scan+rvv10 (spin) | 500 | Xe4 | 72.610 | 8 | −93.58586 |  | 0.0000 |
| VASP | r2scan+rvv10 | 600 | Xe4 | 57.810 | 4 | −93.69033 | −0.002 | 0.0000 |
| VASP | r2scan+rvv10 | 600 | Xe4 | 57.743 | 8 | −93.69119 | −0.000 | 0.0000 |
| VASP | r2scan+rvv10 | 600 | Xe4 | 57.743 | 16 | −93.69341 | −0.006 | 0.0000 |
| VASP | r2scan+rvv10 (spin) | 500 | Mo8O24 | 13.628 | 8 | −418.47208 |  | 0.2303 |
| VASP | r2scan+rvv10 | 600 | Mo8O24 | 12.760 | 5 | −418.72738 | 0.097 | 0.0213 |
| VASP | r2scan+rvv10 | 600 | Mo8O24 | 12.760 | 20 | −418.75493 | 0.045 | 0.0512 |
| VASP | r2scan+rvv10 (spin) | 500 | Xe2 | 71.312 | 8 | −46.79944 |  | 0.0000 |
| VASP | r2scan+rvv10 | 600 | Xe2 | 57.762 | 8 | −46.84561 | −0.001 | 0.0000 |
| VASP | r2scan+rvv10 | 600 | Xe2 | 57.739 | 8 | −46.84560 | 0.002 | 0.0000 |
| VASP | r2scan+rvv10 | 600 | Xe2 | 57.739 | 24 | −46.84673 | −0.006 | 0.0000 |
| VASP | r2scan+rvv10 (spin) | 500 | Mo4O12 | 13.665 | 10 | −209.17917 |  | 0.2299 |
| VASP | r2scan+rvv10 | 600 | Mo4O12 | 12.646 | 8 | −209.39444 | −0.119 | 0.0109 |
| VASP | r2scan+rvv10 | 600 | Mo4O12 | 12.620 | 8 | −209.39530 | 0.013 | 0.0112 |
| VASP | r2scan+rvv10 | 600 | Mo4O12 | 12.620 | 33 | −209.39897 | −0.002 | 0.0308 |
| VASP | r2scan+rvv10 (spin) | 500 | Mo4O12 | 12.693 | 10 | −208.95015 |  | 0.0631 |
| VASP | r2scan+rvv10 | 600 | Mo4O12 | 12.359 | 8 | −208.99247 | −0.015 | 0.0135 |
| VASP | r2scan+rvv10 | 600 | Mo4O12 | 12.359 | 32 | −209.00027 | −0.042 | 0.0364 |
| VASP | r2scan+rvv10 (spin) | 500 | Mo2O4F4 | 14.230 | 13 | −111.96326 |  | 0.1075 |
| VASP | r2scan+rvv10 | 600 | Mo2O4F4 | 12.586 | 12 | −112.09454 | 0.148 | 0.0130 |
| VASP | r2scan+rvv10 | 600 | Mo2O4F4 | 12.589 | 12 | −112.09495 | −0.005 | 0.0065 |
| VASP | r2scan+rvv10 | 600 | Mo2O4F4 | 12.589 | 42 | −112.09940 | 0.000 | 0.0198 |
| VASP | r2scan+rvv10 (spin) | 500 | F4Mo2O4 | 13.046 | 15 | −112.05777 |  | 0.0825 |
| VASP | r2scan+rvv10 | 600 | F4Mo2O4 | 12.602 | 12 | −112.09497 | −0.009 | 0.0089 |
| VASP | r2scan+rvv10 | 600 | F4Mo2O4 | 12.602 | 42 | −112.09938 | −0.025 | 0.0374 |
| VASP | r2scan+rvv10 (spin) | 500 | Mo8O8F32 | 14.613 | 5 | −475.73958 |  | 0.2583 |
| VASP | r2scan+rvv10 | 600 | Mo8O8F32 | 13.991 | 4 | −475.67393 | 0.101 | 0.0324 |
| VASP | r2scan+rvv10 | 600 | Mo8O8F32 | 13.991 | 17 | −475.67699 | 0.100 | 0.0328 |
